# Phonons of GdTlSn2S6 in DFT: GdTlSnS4

Calculated with VASP (r²SCAN+rVV10) and phonopy.

## The displacements

| Run | Atom | Displacement (Å) | Energy above the undisplaced cell (meV) | Restoring force over displacement (eV/Å²) | Electronic steps |
| --- | --- | --- | --- | --- | --- |
| 1 | S 1 | −0.0151 −0.0131 0.0000 | 1.39 | 6.654 | 49 |
| 2 | S 1 | 0.0009 0.0000 −0.0200 | 1.09 | 5.521 | 49 |
| 3 | S 5 | −0.0151 −0.0131 0.0000 | 1.36 | 6.999 | 48 |
| 4 | S 5 | 0.0009 0.0000 −0.0200 | 1.84 | 9.460 | 52 |
| 5 | S 9 | −0.0151 −0.0131 0.0000 | 1.29 | 6.463 | 51 |
| 6 | S 9 | 0.0009 0.0000 −0.0200 | 1.20 | 5.951 | 51 |
| 7 | S 13 | −0.0151 −0.0131 0.0000 | 1.42 | 7.175 | 60 |
| 8 | S 13 | 0.0009 0.0000 −0.0200 | 1.02 | 4.772 | 63 |
| 9 | S 17 | −0.0151 −0.0131 0.0000 | 1.11 | 5.518 | 49 |
| 10 | S 17 | 0.0009 0.0000 −0.0200 | 1.89 | 9.439 | 50 |
| 11 | S 21 | −0.0151 −0.0131 0.0000 | 1.33 | 6.532 | 49 |
| 12 | S 21 | 0.0009 0.0000 −0.0200 | 1.87 | 9.529 | 49 |
| 13 | Sn 25 | −0.0151 −0.0131 0.0000 | 2.15 | 10.490 | 49 |
| 14 | Sn 25 | 0.0009 0.0000 −0.0200 | 1.94 | 9.668 | 48 |
| 15 | Sn 29 | −0.0151 −0.0131 0.0000 | 2.00 | 9.801 | 49 |
| 16 | Sn 29 | 0.0009 0.0000 −0.0200 | 2.52 | 12.501 | 49 |
| 17 | Gd 33 | −0.0151 −0.0131 0.0000 | 1.69 | 8.031 | 49 |
| 18 | Gd 33 | 0.0009 0.0000 −0.0200 | 1.11 | 5.684 | 49 |
| 19 | Tl 37 | −0.0151 −0.0131 0.0000 | 0.21 | 1.092 | 49 |
| 20 | Tl 37 | 0.0009 0.0000 −0.0200 | 0.46 | 2.430 | 53 |
| 21 | S 1 | 0.0151 0.0131 −0.0000 | 1.36 | 7.068 | 49 |
| 22 | S 1 | −0.0009 0.0000 0.0200 | 1.16 | 5.693 | 49 |
| 23 | S 5 | 0.0151 0.0131 −0.0000 | 1.38 | 6.665 | 49 |
| 24 | S 5 | −0.0009 0.0000 0.0200 | 2.01 | 9.762 | 49 |
| 25 | S 9 | 0.0151 0.0131 −0.0000 | 1.27 | 6.319 | 48 |
| 26 | S 9 | −0.0009 0.0000 0.0200 | 1.19 | 6.027 | 50 |
| 27 | S 13 | 0.0151 0.0131 −0.0000 | 1.52 | 7.509 | 55 |
| 28 | S 13 | −0.0009 0.0000 0.0200 | 0.88 | 4.752 | 52 |
| 29 | S 17 | 0.0151 0.0131 −0.0000 | 1.13 | 5.675 | 49 |
| 30 | S 17 | −0.0009 0.0000 0.0200 | 1.79 | 8.932 | 49 |
| 31 | S 21 | 0.0151 0.0131 −0.0000 | 1.35 | 6.822 | 49 |
| 32 | S 21 | −0.0009 0.0000 0.0200 | 1.87 | 9.100 | 49 |
| 33 | Sn 25 | 0.0151 0.0131 −0.0000 | 2.08 | 10.638 | 51 |
| 34 | Sn 25 | −0.0009 0.0000 0.0200 | 2.03 | 10.059 | 49 |
| 35 | Sn 29 | 0.0151 0.0131 −0.0000 | 1.97 | 9.941 | 54 |
| 36 | Sn 29 | −0.0009 0.0000 0.0200 | 2.53 | 12.807 | 49 |
| 37 | Gd 33 | 0.0151 0.0131 −0.0000 | 1.54 | 8.182 | 49 |
| 38 | Gd 33 | −0.0009 0.0000 0.0200 | 1.09 | 5.360 | 49 |
| 39 | Tl 37 | 0.0151 0.0131 −0.0000 | 0.23 | 1.110 | 49 |
| 40 | Tl 37 | −0.0009 0.0000 0.0200 | 0.53 | 2.517 | 69 |

## The run that the report quotes

```
DAV:  43    -0.793518703789E+03   -0.47677E-05   -0.52453E-05  9168   0.256E-02    0.886E-03
DAV:  44    -0.793518707655E+03   -0.38653E-05   -0.38901E-05  8216   0.250E-02    0.998E-03
DAV:  45    -0.793518710323E+03   -0.26684E-05   -0.29091E-05  7664   0.195E-02    0.104E-02
DAV:  46    -0.793518712372E+03   -0.20489E-05   -0.21692E-05  7144   0.190E-02    0.102E-02
DAV:  47    -0.793518713678E+03   -0.13062E-05   -0.16477E-05  6904   0.155E-02    0.972E-03
DAV:  48    -0.793518714123E+03   -0.44472E-06   -0.12346E-05  6592   0.164E-02    0.880E-03
DAV:  49    -0.793518714375E+03   -0.25199E-06   -0.94881E-06  6496   0.137E-02
   1 F= -.79351871E+03 E0= -.79351871E+03  d E =-.313652E-75  mag=    28.0000
```

```
  FREE ENERGIE OF THE ION-ELECTRON SYSTEM (eV)
  ---------------------------------------------------
  free  energy   TOTEN  =      -793.51871438 eV

  energy  without entropy=     -793.51871438  energy(sigma->0) =     -793.51871438
 POSITION                                       TOTAL-FORCE (eV/Angst)
 -----------------------------------------------------------------------------------
     -4.62136     -2.82032     -1.51375         0.003071      0.000884     -0.006368
     -4.62136     -6.58074     -1.51375         0.003071     -0.000884     -0.006368
     -3.41150     -0.94011    -12.41553        -0.001754      0.000000     -0.000751
     -3.41150     -4.70053    -12.41553        -0.001568      0.000000     -0.002441
     -8.18119     -0.94011     -8.44882         0.021853     -0.000000      0.078936
     -8.18119     -4.70053     -8.44882        -0.005525     -0.000000      0.004983
      0.14832     -2.82032     -5.48046        -0.012013     -0.014738      0.032842
      0.14832     -6.58074     -5.48046        -0.012013      0.014738      0.032842
     -5.31137     -2.82032     -7.17399        -0.013116      0.008206      0.018816
     -5.31137     -6.58074     -7.17399        -0.013116     -0.008206      0.018816
     -2.72149     -0.94011     -6.75529        -0.005785      0.000000      0.008032
     -2.72149     -4.70053     -6.75529         0.008964      0.000000      0.005318
     -6.61271     -0.94011    -13.79278        -0.001966     -0.000000     -0.000534
     -6.61271     -4.70053    -13.79278        -0.003345      0.000000     -0.000745
     -1.42015     -2.82032     -0.13650         0.002710     -0.001081     -0.006395
     -1.42015     -6.58074     -0.13650         0.002710      0.001081     -0.006395
     -5.93224     -2.82032    -10.62842        -0.001543     -0.000605     -0.003162
     -5.93224     -6.58074    -10.62842        -0.001543      0.000605     -0.003162
     -2.10062     -0.94011     -3.30086        -0.003544     -0.000000     -0.004140
     -2.10062     -4.70053     -3.30086         0.000555     -0.000000     -0.005222
     -5.66076     -0.94011     -4.16793         0.056125      0.000000      0.125585
     -5.66076     -4.70053     -4.16793        -0.001066      0.000000      0.004956
     -2.37210     -2.82032     -9.76135        -0.006195     -0.003149     -0.000828
     -2.37210     -6.58074     -9.76135        -0.006195      0.003149     -0.000828
     -5.10509     -2.82032    -12.99274         0.001531      0.000513      0.006192
     -5.10509     -6.58074    -12.99274         0.001531     -0.000513      0.006192
     -2.92777     -0.94011     -0.93654        -0.002090      0.000000      0.006991
     -2.92777     -4.70053     -0.93654        -0.001574      0.000000      0.005216
     -6.91035     -0.94011     -6.23492        -0.063594     -0.000000     -0.258258
     -6.90943     -4.70053     -6.25489         0.029901     -0.000000     -0.024445
     -1.12343     -2.82032     -7.67439         0.010924      0.020795     -0.024320
     -1.12343     -6.58074     -7.67439         0.010924     -0.020795     -0.024320
     -4.37700     -0.94011     -9.31665        -0.003482     -0.000000      0.009298
     -4.37700     -4.70053     -9.31665         0.006007     -0.000000      0.004739
     -3.65586     -2.82032     -4.61263         0.003171     -0.013338     -0.008295
     -3.65586     -6.58074     -4.61263         0.003171      0.013338     -0.008295
     -7.96891     -2.82032     -2.35030        -0.002797     -0.002322      0.005566
     -7.96891     -6.58074     -2.35030        -0.002797      0.002322      0.005566
     -0.06395     -0.94011    -11.57899         0.000223      0.000000      0.010132
     -0.06395     -4.70053    -11.57899         0.000178     -0.000000      0.004257
 -----------------------------------------------------------------------------------
    total drift:                               -0.000642     -0.000000     -0.001297
```

## Frequencies at the wave vectors that the supercell holds, in THz

(0.500, 0.000, 0.000): 0.78 0.78 1.36 1.36 1.47 1.47 1.91 1.91 2.24 2.24 2.40 2.40 2.69 2.69 2.84 2.84 3.23 3.23 3.98 3.98 4.63 4.63 4.85 4.85 5.08 5.08 5.42 5.42 5.59 5.59 6.36 6.36 6.39 6.39 6.71 6.71 6.95 6.95 7.07 7.07 7.40 7.40 7.52 7.52 7.99 7.99 8.17 8.17 8.40 8.40 8.65 8.65 8.90 8.90 9.18 9.18 9.25 9.25 10.16 10.16
